# The study of a defect in HSE06 for F2-1: TiSi3PbSe9

Its self-consistent runs, the preliminary ones and those for corrections included. Energies and band edges depend on the cutoff and k-points, and different programs and functionals share no zero. A gap that is reported also takes in k-points off these meshes
| Program | Functional | Cutoff (eV) | Cell | Å³/atom | k-points | Energy (eV) | Band edges on its mesh (eV) | Pressure (GPa) | Largest force (eV/Å) |
| --- | --- | --- | --- | --- | --- | --- | --- | --- | --- |
| Our DFT code | r2scan+rvv10 | 500 | Pb4Ti4Si12Se36 | 26.591 | 5 | −262549.63234 | 6.0089 6.8569 | −0.054 | 0.0220 |
| Our DFT code | r2scan+rvv10 | 500 | Pb4Ti4Si12Se36 | 26.512 | 10 | −262549.63658 | 6.0537 6.8892 | −0.001 | 0.0016 |
| Our DFT code | r2scan+rvv10 | 500 | Pb4Ti4Si12Se36 | 26.512 | 20 | −262549.63538 | 6.0561 6.8883 | −0.000 | 0.0015 |
| Our DFT code | r2scan+rvv10 | 500 | Pb4Ti4Si12Se36 | 26.512 | 19 | −262549.63509 | 6.0561 6.8888 | −0.000 | 0.0014 |
| Our DFT code | r2scan (the frozen core as stored) | 500 | Pb4Ti4Si12Se36 | 26.512 | 5 | −262618.93900 | 6.0644 6.9050 | 0.685 | 0.0732 |
| Our DFT code | r2scan (the frozen core as stored) | 500 | Pb4Ti4Si12Se36 | 26.512 | 19 | −262618.93918 | 6.0672 6.9056 | 0.685 | 0.0738 |
| Our DFT code | r2scan (the frozen core as stored) | 500 | Pb4Ti4Si12Se36 | 26.512 | 19 | −262618.93918 | 6.0672 6.9056 |  |  |
| Our DFT code | hse06 (the frozen core as stored) | 500 | Pb4Ti4Si12Se36 | 26.512 | 2 | −262245.03434 | 5.8615 7.2412 |  |  |
| Our DFT code | r2scan (the frozen core as stored) | 500 | Pb4Ti4Si12Se36 | 26.512 | 11 | −262618.93877 | 6.0646 6.9048 | 0.685 | 0.0739 |
| VASP | r2scan | 330 | Pb4Ti4Si12Se36 | 26.512 | 11 | −933.61032 |  | 0.633 | 0.0504 |
| VASP | r2scan+rvv10 | 330 | Pb4Ti4Si12Se36 | 26.512 | 11 | −924.37330 |  | 0.015 | 0.0360 |
| Our DFT code | r2scan | 500 | Pb4Ti4Si12Se36 | 26.512 | 5 | −262618.93388 | 6.0675 6.9083 | 0.731 | 0.0578 |
| Our DFT code | r2scan | 500 | Pb4Ti4Si12Se36 | 26.512 | 19 | −262618.93405 | 6.0703 6.9089 | 0.731 | 0.0583 |
| Our DFT code | r2scan | 500 | Pb4Ti4Si12Se36 | 26.512 | 11 | −262618.93365 | 6.0677 6.9080 |  |  |

Its other runs
| Program | Run | Functional | Cutoff or basis | Atoms | k-mesh | Charge | Energy (eV) | Levels round the gap (eV) |
| --- | --- | --- | --- | --- | --- | --- | --- | --- |
| VASP | supercell | pbesol | 300 eV | 112 | one point |  | −572.88781 | 2.326 2.422 3.155 3.184 |
| VASP | supercell | pbesol | 300 eV | 112 | one point |  | −567.87813 | 2.348 2.437 3.181 3.209 |
| VASP | supercell | pbesol | 300 eV | 112 | one point |  | −567.87700 | 2.350 2.436 3.187 3.218 |
| VASP | supercell | pbesol | 300 eV | 112 | one point | +2 | −572.76849 | 2.311 2.363 2.459 3.143 |
| VASP | supercell | pbesol | 300 eV | 112 | one point | +2 | −572.77651 | 2.313 2.380 2.470 3.152 |
| VASP | supercell | pbesol | 300 eV | 112 | one point | +2 | −572.77544 | 2.313 2.376 2.470 3.154 |
| VASP | supercell | pbesol | 300 eV | 112 | one point | -2 | −561.32715 | 2.508 3.345 3.360 3.417 |
| VASP | supercell | pbesol | 300 eV | 112 | one point | -2 | −561.32813 | 2.511 3.353 3.366 3.423 |
| VASP | supercell | pbesol | 300 eV | 112 | one point | -2 | −561.32874 | 2.510 3.352 3.366 3.424 |
| VASP | supercell | pbesol | 300 eV | 112 | one point | -2 | −561.32703 | 2.510 3.350 3.365 3.422 |
| VASP | supercell | pbesol | 300 eV | 112 | one point | -2 | −561.32662 | 2.509 3.351 3.366 3.423 |
| VASP | supercell | pbesol | 300 eV | 112 | one point | -1 | −564.70045 | 2.467 3.183 3.216 3.265; 2.370 2.475 3.358 3.402 |
| VASP | supercell | pbesol | 300 eV | 112 | one point | -1 | −564.70096 | 2.466 3.177 3.211 3.260; 2.368 2.473 3.347 3.397 |
| VASP | supercell | pbesol | 300 eV | 112 | one point | +1 | −570.32357 | 2.332 2.420 3.150 3.177; 2.315 2.354 2.451 3.158 |
| VASP | supercell | pbesol | 300 eV | 112 | one point | +1 | −570.32304 | 2.332 2.419 3.151 3.177; 2.315 2.355 2.450 3.158 |
| VASP | supercell | r2scan+rvv10 | 330 eV | 112 | one point |  | −1848.82831 | 2.331 2.438 3.405 3.444 |
| VASP | supercell | r2scan+rvv10 | 330 eV | 112 | one point |  | −1841.84449 | 2.350 2.445 3.432 3.460 |
| VASP | supercell distorted for a carrier | pbesol | 300 eV | 112 | one point |  | −567.54675 | 2.450 2.975 3.213 3.243 |
| VASP | supercell distorted for a carrier | pbesol | 300 eV | 112 | one point |  | −567.75358 | 2.398 2.577 3.193 3.227 |
| VASP | supercell distorted for a carrier | pbesol | 300 eV | 112 | one point |  | −567.44830 | 2.428 2.815 3.186 3.225 |
| VASP | supercell distorted for a carrier | pbesol | 300 eV | 112 | one point |  | −567.79811 | 2.403 2.519 3.236 3.265 |
| VASP | supercell distorted for a carrier | pbesol | 300 eV | 112 | one point |  | −567.81836 | 2.403 2.517 3.230 3.262 |
| VASP | supercell distorted for a carrier | r2scan+rvv10 | 330 eV | 112 | one point |  | −1841.70052 | 2.425 2.618 3.443 3.483 |
| VASP | supercell distorted for a carrier | r2scan+rvv10 | 330 eV | 112 | one point |  | −1841.37909 | 2.433 2.892 3.428 3.472 |
| VASP | supercell distorted for a carrier | r2scan+rvv10 | 330 eV | 112 | one point |  | −1841.43989 | 2.458 3.050 3.446 3.490 |
| VASP | supercell | pbesol | 300 eV | 112 | one point |  | −567.87940 | 2.349 2.441 3.184 3.213 |
| VASP | supercell | pbesol | 300 eV | 112 | one point |  | −567.87892 | 2.348 2.439 3.185 3.213 |
| VASP | supercell | pbesol | 300 eV | 112 | one point |  | −567.87931 | 2.345 2.436 3.184 3.211 |
| VASP | supercell | hse06 | 330 eV | 112 | one point |  | −643.17328 | 2.105 2.209 3.747 3.770 |
| VASP | supercell | hse06 | 330 eV | 112 | one point | +1 | −645.65740 | 2.113 2.233 3.759 3.781; 2.090 2.219 2.997 3.761 |
| VASP | supercell | hse06 | 330 eV | 112 | one point |  | −649.24789 | 2.090 2.204 3.717 3.749 |
